# Local structure and the atoms' vibrations: NaZn2AsSe, polymorph S306

The nominal charges in NaZn2AsSe are Na +1, Zn +2, As -3 and Se -2.

Local structure and the atoms' vibrations of polymorph S306: near contacts, from the learned potential's harmonic phonons
| Pair | Contacts in the primitive cell | Mean length (Å) | Static variance (Å²) | Thermal σ² at 20 K (Å²) | At 300 K | Range of lengths (Å) | Range of σ² at 300 K |
| --- | --- | --- | --- | --- | --- | --- | --- |
| Na–Zn from 3.01 Å | 1 | 3.007 | 0.0000 | 0.0056 | 0.0154 | 3.007 to 3.007 | 0.0154 to 0.0154 |
| Na–Zn from 3.25 Å | 9 | 3.307 | 0.0015 | 0.0075 | 0.0291 | 3.252 to 3.336 | 0.0243 to 0.0322 |
| Na–Zn from 3.70 Å | 6 | 3.700 | 0.0000 | 0.0072 | 0.0261 | 3.699 to 3.701 | 0.0259 to 0.0264 |
| Na–As | 9 | 3.103 | 0.0003 | 0.0067 | 0.0234 | 3.089 to 3.127 | 0.0226 to 0.0246 |
| Na–Se | 9 | 3.043 | 0.0023 | 0.0068 | 0.0232 | 3.008 to 3.111 | 0.0209 to 0.0275 |
| Zn–As | 12 | 2.410 | 0.0017 | 0.0021 | 0.0046 | 2.373 to 2.494 | 0.0038 to 0.0062 |
| Zn–Se from 2.56 Å | 9 | 2.563 | 0.0000 | 0.0031 | 0.0096 | 2.563 to 2.564 | 0.0093 to 0.0097 |
| Zn–Se from 3.10 Å | 2 | 3.097 | 0.0000 | 0.0076 | 0.0548 | 3.097 to 3.097 | 0.0533 to 0.0564 |

The atoms' vibrations in S306, where β is the reduced partition function ratio for a nominal isotope one unit heavier than the element's mean mass
| Element | Kinetic energy at 300 K (meV) | Mean force constant (N/m) | 1000 ln β per mass unit at 300 K | At 600 K |
| --- | --- | --- | --- | --- |
| Na | 40.32 | 28 | 2.48 | 0.62 |
| Zn | 40.60 | 96 | 1.06 | 0.27 |
| As | 41.54 | 168 | 1.41 | 0.36 |
| Se | 40.14 | 86 | 0.66 | 0.17 |

Limits and warnings
The motion is harmonic, so the peaks are symmetric. These values have no error bar of their own. In a shaken cell the potential's harmonic forces are 1.05 times r²SCAN+rVV10's, and σ² goes as the inverse square root of that ratio when cold and as its inverse when hot.
In S306 43% of the rms force at 600 K isn't harmonic, so its values at that temperature and above are rough.
No separate long-range electric term is added to the phonons, so the splitting of longitudinal from transverse optical modes is missing at Γ and rough near it.

Wall time and hardware
The phonons, the pair distributions and the neutron spectra together, in the learned potential, for S306 (15 atoms in the cell): 8 s on one H100 and 20 CPU cores, both shared with up to five other calculations.
